# HSE06 under pressure for F2-1: TiSi3PbSe9

Its self-consistent runs, the preliminary ones and those for corrections included. Energies and band edges depend on the cutoff and k-points, and different programs and functionals share no zero. A gap that is reported also takes in k-points off these meshes
| Program | Functional | Cutoff (eV) | Cell | Å³/atom | k-points | Energy (eV) | Band edges on its mesh (eV) | Pressure (GPa) | Largest force (eV/Å) |
| --- | --- | --- | --- | --- | --- | --- | --- | --- | --- |
| Our DFT code | r2scan+rvv10 | 500 | Pb4Ti4Si12Se36 | 26.591 | 19 | −262549.63417 | 6.0131 6.8520 | −0.053 | 0.0009 |
| Our DFT code | r2scan+rvv10 | 500 | Pb4Ti4Si12Se36 | 26.859 | 19 | −262549.59676 | 5.8554 6.7293 | −0.332 | 0.0008 |
| Our DFT code | r2scan+rvv10 | 500 | Pb4Ti4Si12Se36 | 26.859 | 19 | −262549.61787 | 5.8805 6.7297 | −0.196 | 0.0019 |
| Our DFT code | r2scan+rvv10 | 500 | Pb4Ti4Si12Se36 | 26.859 | 19 | −262549.61514 | 5.8757 6.7267 | −0.247 | 0.0008 |
| Our DFT code | r2scan+rvv10 | 500 | Pb4Ti4Si12Se36 | 26.591 | 19 | −262549.62383 | 6.0187 6.8515 | −0.028 | 0.0008 |
| Our DFT code | r2scan+rvv10 | 500 | Pb4Ti4Si12Se36 | 26.591 | 19 | −262549.61841 | 6.0187 6.8634 | 0.002 | 0.0022 |
| Our DFT code | r2scan+rvv10 | 500 | Pb4Ti4Si12Se36 | 26.591 | 19 | −262549.63239 | 6.0054 6.8478 | −0.056 | 0.0011 |
| Our DFT code | r2scan+rvv10 | 500 | Pb4Ti4Si12Se36 | 26.065 | 19 | −262549.60914 | 6.2948 7.1001 | 0.335 | 0.0007 |
| Our DFT code | r2scan+rvv10 | 500 | Pb4Ti4Si12Se36 | 27.128 | 19 | −262549.59183 | 5.7376 6.6109 | −0.386 | 0.0010 |
| Our DFT code | r2scan+rvv10 | 500 | Pb4Ti4Si12Se36 | 26.065 | 19 | −262549.60927 | 6.2958 7.1004 | 0.337 | 0.0021 |
| Our DFT code | r2scan+rvv10 | 500 | Pb4Ti4Si12Se36 | 27.128 | 19 | −262549.59180 | 5.7362 6.6104 | −0.387 | 0.0011 |
| Our DFT code | hse06 | 500 | Pb4Ti4Si12Se36 | 26.591 | 2 | −262245.02051 | 5.8198 7.2133 |  |  |
| Our DFT code | r2scan+rvv10 | 500 | Pb4Ti4Si12Se36 | 26.065 | 11 | −262549.60878 | 6.2945 7.0992 |  |  |
| Our DFT code | r2scan+rvv10 | 500 | Pb4Ti4Si12Se36 | 26.591 | 11 | −262549.63378 | 6.0103 6.8511 |  |  |
| Our DFT code | r2scan+rvv10 | 500 | Pb4Ti4Si12Se36 | 27.128 | 11 | −262549.59154 | 5.7334 6.6100 |  |  |
| Our DFT code | hse06 | 500 | Pb4Ti4Si12Se36 | 26.065 | 2 | −262244.78313 | 6.1037 7.4524 |  |  |
| Our DFT code | hse06 | 500 | Pb4Ti4Si12Se36 | 26.591 | 2 | −262245.02164 | 5.8217 7.2076 |  |  |
| Our DFT code | hse06 | 500 | Pb4Ti4Si12Se36 | 27.128 | 2 | −262245.19751 | 5.5465 6.9698 |  |  |
